# Ordering by a cluster expansion and Monte Carlo: KRbNb3TlO9

DFT here is VASP in r²SCAN+rVV10.

## The cells

The lattice of KRbNb3TlO9 (F2), in its primitive cell (Å, degrees and fractional coordinates), with the shared sites' fillings K 0.333, Rb 0.333, Tl 0.333
R3m; a 4.051, b 4.051, c 4.051, α 89.8, β 89.8, γ 89.8
O 0.130 0.636 0.130
O 0.636 0.130 0.130
O 0.130 0.130 0.636
K/Rb/Tl 0.612 0.612 0.612
Nb 0.097 0.097 0.097

The last line of VASP's OSZICAR on the fine mesh, in eV for the primitive cell
O3, 15 atoms: 1 F= -.24590730E+03 E0= -.24590730E+03  d E =-.368751E-18
O4, 30 atoms: 1 F= -.49181128E+03 E0= -.49181128E+03  d E =-.382643E-21
O5, 30 atoms: 1 F= -.49181121E+03 E0= -.49181121E+03  d E =-.213544E-36
F2-36, 60 atoms: 1 F= -.98362093E+03 E0= -.98362093E+03  d E =-.299023E-19
O7, 30 atoms: 1 F= -.49181021E+03 E0= -.49181021E+03  d E =-.398542E-88
O8, 30 atoms: 1 F= -.49180989E+03 E0= -.49180989E+03  d E =-.231220E-60
O9, 30 atoms: 1 F= -.49180932E+03 E0= -.49180932E+03  d E =-.866920E-62
O10, 30 atoms: 1 F= -.49180884E+03 E0= -.49180884E+03  d E =-.124169E-74
O11, 30 atoms: 1 F= -.49180862E+03 E0= -.49180862E+03  d E =-.703912E-65
O12, 30 atoms: 1 F= -.49180841E+03 E0= -.49180841E+03  d E =-.275522E-37
O13, 15 atoms: 1 F= -.24590392E+03 E0= -.24590392E+03  d E =-.203125E-23
F2-133, 60 atoms: 1 F= -.98361515E+03 E0= -.98361515E+03  d E =-.153053E-20
O15, 30 atoms: 1 F= -.49180697E+03 E0= -.49180697E+03  d E =-.258385E-48
F2-230, 60 atoms: 1 F= -.98360608E+03 E0= -.98360608E+03  d E =-.228655E-32
O17, 30 atoms: 1 F= -.49180165E+03 E0= -.49180165E+03  d E =-.143771E-11
O18, 30 atoms: 1 F= -.49180047E+03 E0= -.49180047E+03  d E =-.245072E-19
O19, 30 atoms: 1 F= -.49180017E+03 E0= -.49180017E+03  d E =-.472896E-38
O20, 30 atoms: 1 F= -.49179769E+03 E0= -.49179769E+03  d E =-.278469E-40
O21, 15 atoms: 1 F= -.24589732E+03 E0= -.24589732E+03  d E =-.241658E-35
O22, 30 atoms: 1 F= -.49179144E+03 E0= -.49179144E+03  d E =-.209772E-70
O24, 15 atoms: 1 F= -.24589346E+03 E0= -.24589346E+03  d E =-.145163E-12
O25, 15 atoms: 1 F= -.24589106E+03 E0= -.24589106E+03  d E =-.101348E-12
O27, 15 atoms: 1 F= -.24588975E+03 E0= -.24588975E+03  d E =-.104201-112
O28, 15 atoms: 1 F= -.24588880E+03 E0= -.24588880E+03  d E =-.712464E-22
O29, 15 atoms: 1 F= -.24588747E+03 E0= -.24588747E+03  d E =-.490004E-19
O30, 15 atoms: 1 F= -.24588328E+03 E0= -.24588328E+03  d E =-.327384E-29

Orderings in DFT, in meV per atom from the lowest. Those without an earlier name are named O with their rank
| Ordering | Atoms | Space group | Volume (Å³/atom) | Gap in r²SCAN+rVV10 (eV) | DFT | Predicted with it left out |
| --- | --- | --- | --- | --- | --- | --- |
| S18 | 30 | Cm | 13.35 | 1.660 | 0.00 | 0.37 |
| O2 | 60 | P1 | 13.35 | 1.844 | 0.27 | 0.44 |
| O3 | 15 | Cm | 13.35 | 1.555 | 0.37 | 0.67 |
| O4 | 30 | Pc | 13.35 | 1.542 | 0.48 | 0.52 |
| O5 | 30 | P1 | 13.33 | 1.841 | 0.48 | 0.48 |
| F2-36 | 60 | C2 | 13.35 | 1.511 | 0.51 | 0.59 |
| O7 | 30 | Cm | 13.33 | 1.701 | 0.51 | 0.53 |
| O8 | 30 | P1 | 13.33 | 1.829 | 0.52 | 0.57 |
| O9 | 30 | P1 | 13.36 | 1.755 | 0.54 | 0.46 |
| O10 | 30 | Pm | 13.36 | 1.783 | 0.56 | 0.51 |
| O11 | 30 | Cm | 13.33 | 1.803 | 0.57 | 0.64 |
| O12 | 30 | P1 | 13.36 | 1.699 | 0.57 | 0.44 |
| O13 | 15 | Cm | 13.35 | 1.680 | 0.59 | 1.12 |
| F2-133 | 60 | P1 | 13.36 | 1.611 | 0.60 | 0.55 |
| O15 | 30 | Pm | 13.36 | 1.769 | 0.62 | 0.57 |
| F2-230 | 60 | P1 | 13.36 | 1.573 | 0.75 | 0.63 |
| O17 | 30 | Cm | 13.36 | 1.699 | 0.80 | 0.82 |
| O18 | 30 | Pm | 13.36 | 1.602 | 0.84 | 0.91 |
| O19 | 30 | P1 | 13.33 | 1.751 | 0.85 | 0.99 |
| O20 | 30 | Cm | 13.33 | 1.693 | 0.93 | 1.10 |
| O21 | 15 | Pm | 13.38 | 1.622 | 1.03 | 1.24 |
| O22 | 30 | Cm | 13.36 | 1.705 | 1.14 | 1.03 |
| O23 | 60 | P1 | 13.35 | 1.424 | 1.14 | 1.16 |
| O24 | 15 | Cm | 13.36 | 1.523 | 1.29 | 1.03 |
| O25 | 15 | P3m1 | 13.33 | 1.718 | 1.45 | 2.26 |
| O26 | 60 | P1 | 13.35 | 1.834 | 1.47 | 1.49 |
| O27 | 15 | Cm | 13.33 | 1.703 | 1.54 | 1.80 |
| O28 | 15 | Cm | 13.37 | 1.574 | 1.60 | 1.55 |
| O29 | 15 | Cm | 13.35 | 1.706 | 1.69 | 1.65 |
| O30 | 15 | P3m1 | 13.34 | 1.708 | 1.97 | 1.82 |
| S1326 | 30 | P1 | 13.34 | 1.279 | 2.74 | 1.17 |

## The lowest new orderings as DFT relaxed them

O3: a 4.039, b 4.039, c 12.271, α 90.2, β 90.2, γ 89.9
O 0.125 0.125 0.788
O 0.633 0.129 0.961
O 0.129 0.633 0.961
Rb 0.616 0.616 0.798
Nb 0.102 0.102 0.972
O 0.126 0.126 0.453
O 0.632 0.129 0.626
O 0.129 0.632 0.626
Tl 0.609 0.609 0.463
Nb 0.100 0.100 0.637
O 0.128 0.128 0.123
O 0.633 0.129 0.285
O 0.129 0.633 0.285
K 0.613 0.613 0.131
Nb 0.098 0.098 0.300
Energy 0.37 meV per atom.

O4: a 4.084, b 8.217, c 11.936, α 90.0, β 90.0, γ 90.3
O 0.869 0.564 0.668
O 0.365 0.564 0.501
O 0.876 0.819 0.499
Tl 0.397 0.801 0.669
Nb 0.908 0.545 0.499
O 0.870 0.068 0.667
O 0.365 0.064 0.499
O 0.876 0.319 0.501
Rb 0.388 0.306 0.668
Nb 0.908 0.045 0.501
O 0.865 0.569 0.000
O 0.366 0.562 0.838
O 0.876 0.819 0.839
K 0.392 0.804 1.000
Nb 0.907 0.545 0.836
O 0.865 0.069 1.000
O 0.365 0.065 0.838
O 0.877 0.319 0.838
K 0.392 0.304 0.000
Nb 0.909 0.045 0.836
O 0.870 0.568 0.333
O 0.365 0.565 0.162
O 0.877 0.819 0.162
Rb 0.388 0.806 0.332
Nb 0.909 0.545 0.164
O 0.869 0.064 0.332
O 0.366 0.062 0.162
O 0.876 0.319 0.161
Tl 0.397 0.301 0.331
Nb 0.907 0.045 0.164
Energy 0.48 meV per atom.

O5: a 4.066, b 8.144, c 12.072, α 89.9, β 89.9, γ 89.8
O 0.873 0.439 0.456
O 0.367 0.440 0.626
O 0.875 0.182 0.627
Tl 0.395 0.196 0.462
Nb 0.905 0.454 0.633
O 0.873 0.933 0.455
O 0.367 0.933 0.627
O 0.875 0.683 0.627
Rb 0.388 0.694 0.461
Nb 0.906 0.951 0.633
O 0.870 0.442 0.122
O 0.368 0.442 0.289
O 0.874 0.183 0.289
Tl 0.395 0.196 0.128
Nb 0.905 0.455 0.297
O 0.870 0.928 0.122
O 0.366 0.931 0.288
O 0.875 0.683 0.289
K 0.390 0.695 0.127
Nb 0.908 0.951 0.298
O 0.871 0.439 0.790
O 0.367 0.444 0.957
O 0.876 0.181 0.957
Rb 0.388 0.193 0.795
Nb 0.905 0.456 0.964
O 0.872 0.931 0.790
O 0.366 0.929 0.956
O 0.872 0.684 0.956
K 0.390 0.695 0.795
Nb 0.907 0.950 0.966
Energy 0.48 meV per atom.

O7: a 5.750, b 8.028, c 9.127, α 90.2, β 108.4, γ 90.0
O 0.045 0.685 0.090
O 0.875 0.930 0.255
O 0.380 0.930 0.255
K 0.204 0.691 0.408
Nb 0.032 0.946 0.064
O 0.045 0.184 0.089
O 0.875 0.443 0.255
O 0.380 0.443 0.255
Rb 0.204 0.190 0.409
Nb 0.033 0.449 0.065
O 0.710 0.685 0.420
O 0.536 0.933 0.586
O 0.050 0.933 0.586
Rb 0.871 0.691 0.743
Nb 0.697 0.944 0.395
O 0.710 0.184 0.421
O 0.537 0.440 0.586
O 0.049 0.440 0.586
Tl 0.869 0.192 0.738
Nb 0.698 0.448 0.396
O 0.377 0.685 0.755
O 0.209 0.931 0.923
O 0.714 0.931 0.923
K 0.537 0.692 0.074
Nb 0.365 0.944 0.730
O 0.377 0.184 0.753
O 0.209 0.442 0.923
O 0.714 0.442 0.923
Tl 0.535 0.192 0.070
Nb 0.365 0.448 0.730
Energy 0.51 meV per atom.

O8: a 5.754, b 9.070, c 9.035, α 66.4, β 71.6, γ 71.5
O 0.682 0.807 0.069
O 0.511 0.144 0.068
O 0.767 0.891 0.315
K 0.287 0.897 0.305
Nb 0.888 0.980 0.052
O 0.517 0.645 0.557
O 0.348 0.980 0.558
O 0.602 0.727 0.816
Rb 0.118 0.730 0.808
Nb 0.720 0.815 0.548
O 0.345 0.475 0.068
O 0.178 0.810 0.069
O 0.430 0.563 0.315
K 0.953 0.563 0.307
Nb 0.553 0.649 0.052
O 0.182 0.311 0.558
O 0.016 0.648 0.558
O 0.264 0.395 0.816
Tl 0.791 0.396 0.806
Nb 0.387 0.484 0.548
O 0.017 0.139 0.068
O 0.847 0.481 0.067
O 0.100 0.227 0.316
Rb 0.617 0.230 0.307
Nb 0.221 0.315 0.052
O 0.854 0.975 0.559
O 0.682 0.316 0.558
O 0.933 0.058 0.817
Tl 0.458 0.064 0.805
Nb 0.054 0.149 0.548
Energy 0.52 meV per atom.

O9: a 3.978, b 9.140, c 11.626, α 71.5, β 90.0, γ 90.0
O 0.377 0.662 0.765
O 0.877 0.499 0.685
O 0.877 0.832 0.598
K 0.378 0.667 0.530
Nb 0.882 0.664 0.787
O 0.378 0.339 0.602
O 0.878 0.162 0.519
O 0.878 0.506 0.436
Rb 0.378 0.332 0.362
Nb 0.879 0.336 0.621
O 0.378 0.667 0.270
O 0.878 0.496 0.186
O 0.878 0.842 0.100
Tl 0.379 0.668 0.030
Nb 0.878 0.666 0.290
O 0.377 0.997 0.434
O 0.878 0.828 0.355
O 0.878 0.172 0.265
Rb 0.378 0.001 0.194
Nb 0.879 0.998 0.456
O 0.378 0.333 0.099
O 0.878 0.166 0.017
O 0.878 0.499 0.931
K 0.379 0.335 0.862
Nb 0.879 0.334 0.119
O 0.378 0.006 0.933
O 0.878 0.829 0.851
O 0.878 0.176 0.769
Tl 0.379 0.999 0.698
Nb 0.879 0.003 0.953
Energy 0.54 meV per atom.

O10: a 3.978, b 9.180, c 11.557, α 108.3, β 90.0, γ 90.0
O 0.500 0.586 0.766
O 0.000 0.424 0.851
O 0.500 0.592 0.025
Rb 0.000 0.742 0.935
Nb 0.500 0.395 0.846
O 0.500 0.590 0.271
O 0.000 0.419 0.358
O 0.500 0.584 0.525
Rb 0.000 0.742 0.435
Nb 0.500 0.394 0.349
O 0.500 0.921 0.599
O 0.000 0.752 0.687
O 0.500 0.920 0.860
Tl 0.000 0.070 0.766
Nb 0.500 0.726 0.680
O 0.500 0.924 0.105
O 0.000 0.761 0.190
O 0.500 0.926 0.356
K 0.000 0.074 0.268
Nb 0.500 0.730 0.182
O 0.500 0.255 0.437
O 0.000 0.092 0.519
O 0.500 0.259 0.688
K 0.000 0.405 0.600
Nb 0.500 0.064 0.513
O 0.500 0.256 0.935
O 0.000 0.089 0.025
O 0.500 0.251 0.194
Tl 0.000 0.405 0.100
Nb 0.500 0.062 0.017
Energy 0.56 meV per atom.

O11: a 5.732, b 9.059, c 9.092, α 66.1, β 108.4, γ 108.4
O 0.148 0.315 0.980
O 0.401 0.067 0.232
O 0.898 0.067 0.232
K 0.305 0.306 0.304
Nb 0.048 0.050 0.046
O 0.815 0.315 0.316
O 0.070 0.068 0.563
O 0.561 0.068 0.563
K 0.971 0.305 0.638
Nb 0.715 0.051 0.379
O 0.981 0.816 0.147
O 0.231 0.557 0.401
O 0.727 0.557 0.401
Rb 0.140 0.807 0.472
Nb 0.882 0.547 0.216
O 0.648 0.816 0.480
O 0.900 0.559 0.731
O 0.390 0.559 0.731
Tl 0.804 0.805 0.803
Nb 0.547 0.548 0.547
O 0.480 0.315 0.645
O 0.737 0.068 0.896
O 0.227 0.068 0.896
Rb 0.640 0.307 0.973
Nb 0.382 0.052 0.711
O 0.313 0.817 0.810
O 0.565 0.558 0.068
O 0.061 0.558 0.068
Tl 0.470 0.805 0.134
Nb 0.214 0.547 0.881
Energy 0.57 meV per atom.

O12: a 3.978, b 8.194, c 12.940, α 108.1, β 90.0, γ 90.0
O 0.120 0.824 0.788
O 0.120 0.662 0.956
O 0.621 0.904 0.955
K 0.619 0.595 0.796
Nb 0.116 0.936 0.969
O 0.120 0.665 0.452
O 0.120 0.495 0.625
O 0.620 0.742 0.623
Rb 0.619 0.425 0.461
Nb 0.118 0.772 0.637
O 0.120 0.505 0.120
O 0.120 0.326 0.290
O 0.620 0.581 0.286
Tl 0.619 0.263 0.130
Nb 0.119 0.607 0.301
O 0.120 0.339 0.788
O 0.120 0.159 0.957
O 0.620 0.418 0.954
Tl 0.619 0.097 0.799
Nb 0.119 0.442 0.968
O 0.120 0.165 0.453
O 0.120 0.993 0.625
O 0.620 0.249 0.623
Rb 0.619 0.926 0.463
Nb 0.118 0.274 0.636
O 0.120 0.989 0.120
O 0.120 0.828 0.289
O 0.620 0.075 0.288
K 0.619 0.762 0.130
Nb 0.118 0.103 0.301
Energy 0.57 meV per atom.

O13: a 4.046, b 4.046, c 12.231, α 90.2, β 90.2, γ 89.8
O 0.125 0.125 0.787
O 0.634 0.130 0.956
O 0.130 0.634 0.956
Rb 0.615 0.615 0.794
Nb 0.098 0.098 0.969
O 0.129 0.129 0.457
O 0.633 0.128 0.620
O 0.128 0.633 0.620
K 0.613 0.613 0.465
Nb 0.099 0.099 0.633
O 0.128 0.128 0.123
O 0.633 0.130 0.296
O 0.130 0.633 0.296
Tl 0.609 0.609 0.132
Nb 0.100 0.100 0.305
Energy 0.59 meV per atom.

O15: a 3.978, b 9.136, c 11.625, α 108.5, β 90.0, γ 90.0
O 0.000 0.827 0.148
O 0.500 0.004 0.065
O 0.000 0.173 0.230
Tl 0.500 0.997 0.302
Nb 0.000 0.001 0.046
O 0.000 0.494 0.313
O 0.500 0.661 0.233
O 0.000 0.836 0.402
Rb 0.500 0.667 0.473
Nb 0.000 0.662 0.212
O 0.000 0.832 0.651
O 0.500 0.000 0.571
O 0.000 0.167 0.736
K 0.500 1.000 0.804
Nb 0.000 1.000 0.547
O 0.000 0.164 0.483
O 0.500 0.334 0.398
O 0.000 0.507 0.567
Rb 0.500 0.333 0.640
Nb 0.000 0.332 0.378
O 0.000 0.493 0.815
O 0.500 0.669 0.734
O 0.000 0.841 0.898
Tl 0.500 0.665 0.969
Nb 0.000 0.668 0.713
O 0.000 0.164 0.982
O 0.500 0.328 0.901
O 0.000 0.497 0.069
K 0.500 0.332 0.138
Nb 0.000 0.330 0.881
Energy 0.62 meV per atom.

O17: a 5.802, b 7.980, c 9.130, α 90.0, β 71.5, γ 90.1
O 0.297 0.936 0.837
O 0.466 0.931 0.498
O 0.135 0.688 0.666
K 0.608 0.692 0.668
Nb 0.092 0.943 0.665
O 0.297 0.442 0.837
O 0.466 0.446 0.498
O 0.133 0.187 0.667
Tl 0.604 0.192 0.667
Nb 0.092 0.447 0.666
O 0.629 0.935 0.171
O 0.800 0.935 0.829
O 0.465 0.688 0.000
Rb 0.947 0.691 0.000
Nb 0.426 0.943 0.000
O 0.628 0.443 0.172
O 0.800 0.443 0.828
O 0.464 0.188 0.000
Rb 0.945 0.191 0.000
Nb 0.427 0.446 0.000
O 0.964 0.931 0.502
O 0.134 0.936 0.163
O 0.801 0.688 0.334
K 0.275 0.692 0.332
Nb 0.757 0.943 0.335
O 0.964 0.446 0.502
O 0.134 0.442 0.163
O 0.800 0.187 0.333
Tl 0.271 0.192 0.333
Nb 0.758 0.447 0.334
Energy 0.80 meV per atom.

O18: a 3.978, b 9.143, c 11.624, α 108.5, β 90.0, γ 90.0
O 0.500 0.824 0.765
O 0.000 0.999 0.931
O 0.500 0.170 0.851
Tl 0.000 0.997 0.697
Nb 0.500 0.999 0.954
O 0.500 0.165 0.597
O 0.000 0.334 0.764
O 0.500 0.499 0.680
K 0.000 0.331 0.528
Nb 0.500 0.332 0.785
O 0.500 0.498 0.433
O 0.000 0.660 0.596
O 0.500 0.833 0.514
K 0.000 0.667 0.362
Nb 0.500 0.663 0.617
O 0.500 0.827 0.268
O 0.000 0.999 0.431
O 0.500 0.175 0.355
Tl 0.000 0.001 0.198
Nb 0.500 0.999 0.454
O 0.500 0.163 0.099
O 0.000 0.338 0.270
O 0.500 0.506 0.188
Rb 0.000 0.333 0.027
Nb 0.500 0.336 0.289
O 0.500 0.494 0.932
O 0.000 0.664 0.102
O 0.500 0.836 0.017
Rb 0.000 0.665 0.859
Nb 0.500 0.666 0.121
Energy 0.84 meV per atom.

O19: a 5.746, b 9.059, c 9.049, α 66.4, β 71.7, γ 71.5
O 0.684 0.811 0.060
O 0.513 0.146 0.061
O 0.766 0.893 0.317
Tl 0.290 0.897 0.305
Nb 0.888 0.982 0.047
O 0.514 0.642 0.566
O 0.347 0.978 0.568
O 0.598 0.731 0.816
K 0.122 0.729 0.805
Nb 0.720 0.816 0.551
O 0.347 0.478 0.062
O 0.182 0.813 0.058
O 0.436 0.559 0.317
Rb 0.950 0.563 0.308
Nb 0.553 0.650 0.047
O 0.185 0.306 0.566
O 0.013 0.646 0.567
O 0.265 0.394 0.816
Tl 0.790 0.397 0.804
Nb 0.387 0.482 0.550
O 0.020 0.142 0.060
O 0.849 0.483 0.061
O 0.102 0.227 0.317
Rb 0.619 0.229 0.306
Nb 0.221 0.316 0.048
O 0.846 0.975 0.569
O 0.679 0.312 0.565
O 0.934 0.057 0.816
K 0.453 0.065 0.806
Nb 0.053 0.147 0.551
Energy 0.85 meV per atom.

O20: a 5.732, b 9.062, c 9.090, α 66.2, β 108.4, γ 108.4
O 0.149 0.315 0.984
O 0.401 0.068 0.230
O 0.898 0.068 0.230
K 0.306 0.306 0.305
Nb 0.049 0.051 0.048
O 0.813 0.315 0.311
O 0.069 0.065 0.563
O 0.558 0.065 0.563
Tl 0.970 0.304 0.637
Nb 0.714 0.050 0.378
O 0.980 0.816 0.144
O 0.234 0.560 0.398
O 0.724 0.560 0.398
Rb 0.139 0.806 0.472
Nb 0.881 0.547 0.214
O 0.648 0.817 0.479
O 0.899 0.561 0.734
O 0.396 0.561 0.734
Rb 0.807 0.808 0.806
Nb 0.548 0.548 0.548
O 0.481 0.315 0.647
O 0.735 0.066 0.899
O 0.230 0.066 0.899
K 0.638 0.305 0.970
Nb 0.382 0.051 0.713
O 0.314 0.817 0.811
O 0.566 0.558 0.066
O 0.059 0.558 0.066
Tl 0.470 0.804 0.136
Nb 0.214 0.546 0.881
Energy 0.93 meV per atom.

O21: a 3.976, b 5.819, c 9.161, α 71.3, β 90.0, γ 90.0
O 0.119 0.134 0.502
O 0.620 0.799 0.669
O 0.119 0.966 0.835
K 0.618 0.274 0.667
Nb 0.115 0.758 0.667
O 0.119 0.801 0.161
O 0.619 0.467 0.338
O 0.119 0.623 0.508
Tl 0.618 0.937 0.332
Nb 0.117 0.421 0.337
O 0.119 0.465 0.829
O 0.619 0.135 0.995
O 0.119 0.298 0.173
Rb 0.618 0.611 0.001
Nb 0.117 0.094 0.997
Energy 1.03 meV per atom.

## Every temperature

Canonical Monte Carlo (mchammer), cooling 16 boxes of 12×12×12 cells with 1728 shared sites, for about 69 kept sweeps at each temperature. Energies are from the lowest ordering in DFT, and ± is the standard error over the boxes. Vibrations are left out. The random limit has 1.28 meV per atom (± 0.17 over refits, for its height over the lowest ordering's fitted energy), and an entropy of 0.2197 k per atom, from which the rest is integrated. Its error grows on cooling, and can take it below zero
| T (K) | Energy (meV/atom) | Heat capacity (k per shared site) | Entropy (k/atom) | Free energy (meV/atom) |
| --- | --- | --- | --- | --- |
| 40000 | 1.28 ± 0.00 | 0.000 ± 0.000 | 0.2197 | −756.09 |
| 16000 | 1.28 ± 0.00 | 0.000 ± 0.000 | 0.2197 | −301.67 |
| 9000 | 1.27 ± 0.00 | 0.000 ± 0.000 | 0.2197 | −169.13 |
| 6000 | 1.27 ± 0.00 | 0.000 ± 0.000 | 0.2197 | −112.33 |
| 4000 | 1.27 ± 0.00 | 0.000 ± 0.000 | 0.2197 | −74.46 |
| 3000 | 1.27 ± 0.00 | 0.000 ± 0.000 | 0.2197 | −55.53 |
| 2400 | 1.26 ± 0.00 | 0.000 ± 0.000 | 0.2197 | −44.17 |
| 2000 | 1.26 ± 0.00 | 0.001 ± 0.000 | 0.2197 | −36.60 |
| 1700 | 1.26 ± 0.00 | 0.001 ± 0.000 | 0.2196 | −30.92 |
| 1450 | 1.25 ± 0.00 | 0.001 ± 0.000 | 0.2196 | −26.19 |
| 1200 | 1.25 ± 0.00 | 0.001 ± 0.000 | 0.2196 | −21.46 |
| 1050 | 1.24 ± 0.00 | 0.002 ± 0.000 | 0.2195 | −18.62 |
| 900 | 1.24 ± 0.00 | 0.003 ± 0.000 | 0.2195 | −15.78 |
| 780 | 1.23 ± 0.00 | 0.003 ± 0.000 | 0.2194 | −13.51 |
| 680 | 1.23 ± 0.00 | 0.004 ± 0.000 | 0.2193 | −11.62 |
| 600 | 1.22 ± 0.00 | 0.005 ± 0.000 | 0.2192 | −10.11 |
| 520 | 1.21 ± 0.00 | 0.008 ± 0.000 | 0.2190 | −8.60 |
| 450 | 1.20 ± 0.00 | 0.010 ± 0.000 | 0.2187 | −7.28 |
| 390 | 1.19 ± 0.00 | 0.012 ± 0.001 | 0.2184 | −6.15 |
| 340 | 1.17 ± 0.00 | 0.017 ± 0.001 | 0.2180 | −5.21 |
| 300 | 1.16 ± 0.00 | 0.022 ± 0.001 | 0.2175 | −4.46 |
| 260 | 1.14 ± 0.00 | 0.030 ± 0.001 | 0.2167 | −3.71 |
| 225 | 1.12 ± 0.00 | 0.039 ± 0.002 | 0.2158 | −3.06 |
| 195 | 1.10 ± 0.00 | 0.051 ± 0.001 | 0.2144 | −2.50 |
| 170 | 1.07 ± 0.00 | 0.076 ± 0.003 | 0.2128 | −2.04 |
| 145 | 1.04 ± 0.00 | 0.100 ± 0.005 | 0.2099 | −1.59 |
| 125 | 0.99 ± 0.00 | 0.144 ± 0.007 | 0.2063 | −1.23 |
| 105 | 0.91 ± 0.00 | 0.363 ± 0.029 | 0.1979 | −0.88 |
| 90 | 0.72 ± 0.01 | 0.805 ± 0.078 | 0.1749 | −0.64 |
| 75 | 0.52 ± 0.00 | 0.588 ± 0.067 | 0.1469 | −0.43 |
| 62 | 0.38 ± 0.00 | 0.431 ± 0.029 | 0.1226 | −0.28 |
| 50 | 0.27 ± 0.00 | 0.349 ± 0.034 | 0.1003 | −0.16 |
| 40 | 0.21 ± 0.00 | 0.276 ± 0.019 | 0.0829 | −0.08 |

Order of K/Rb/Tl in those boxes. α is the Warren–Cowley parameter of a shell, with its number of neighbours: negative where unlike neighbours are commoner than by chance. The strongest wave's share of the occupations' variance, and the correlation beyond a quarter of the box along each axis (a root mean square), are near 0 without long-range order
| T (K) | α at 4.05 Å (6) | α at 5.72 Å (6) | α at 5.74 Å (6) | α at 7.01 Å (6) | α at 7.04 Å (2) | Strongest wave | Far along a | Far along b | Far along c |
| --- | --- | --- | --- | --- | --- | --- | --- | --- | --- |
| 40000 | 0.000 | −0.001 | 0.001 | −0.001 | 0.000 | 0.006 | 0.02 | 0.02 | 0.02 |
| 16000 | 0.000 | 0.000 | −0.001 | 0.000 | 0.000 | 0.006 | 0.02 | 0.02 | 0.02 |
| 9000 | 0.001 | 0.000 | −0.001 | −0.001 | −0.001 | 0.006 | 0.02 | 0.02 | 0.02 |
| 6000 | 0.001 | −0.001 | −0.002 | −0.001 | −0.001 | 0.006 | 0.02 | 0.02 | 0.02 |
| 4000 | 0.001 | −0.003 | −0.002 | −0.001 | −0.004 | 0.006 | 0.02 | 0.02 | 0.02 |
| 3000 | 0.001 | −0.001 | −0.002 | −0.003 | −0.001 | 0.006 | 0.02 | 0.02 | 0.02 |
| 2400 | 0.002 | −0.003 | 0.000 | −0.002 | −0.004 | 0.006 | 0.02 | 0.02 | 0.02 |
| 2000 | 0.003 | −0.002 | −0.002 | −0.004 | −0.002 | 0.006 | 0.02 | 0.02 | 0.02 |
| 1700 | 0.003 | −0.003 | −0.002 | −0.003 | −0.002 | 0.006 | 0.02 | 0.02 | 0.02 |
| 1450 | 0.003 | −0.004 | −0.002 | −0.002 | −0.002 | 0.006 | 0.02 | 0.02 | 0.02 |
| 1200 | 0.005 | −0.004 | −0.003 | −0.004 | −0.005 | 0.006 | 0.02 | 0.02 | 0.02 |
| 1050 | 0.004 | −0.004 | −0.002 | −0.003 | −0.002 | 0.006 | 0.02 | 0.02 | 0.02 |
| 900 | 0.005 | −0.006 | −0.001 | −0.004 | −0.003 | 0.006 | 0.02 | 0.02 | 0.02 |
| 780 | 0.007 | −0.005 | −0.003 | −0.005 | −0.006 | 0.006 | 0.02 | 0.02 | 0.02 |
| 680 | 0.008 | −0.007 | −0.003 | −0.007 | −0.006 | 0.006 | 0.02 | 0.02 | 0.02 |
| 600 | 0.009 | −0.007 | −0.004 | −0.008 | −0.006 | 0.006 | 0.02 | 0.02 | 0.02 |
| 520 | 0.010 | −0.008 | −0.003 | −0.008 | −0.006 | 0.006 | 0.02 | 0.02 | 0.02 |
| 450 | 0.011 | −0.010 | −0.003 | −0.011 | −0.009 | 0.006 | 0.02 | 0.02 | 0.02 |
| 390 | 0.013 | −0.010 | −0.004 | −0.012 | −0.010 | 0.006 | 0.02 | 0.02 | 0.02 |
| 340 | 0.016 | −0.011 | −0.004 | −0.015 | −0.012 | 0.006 | 0.02 | 0.02 | 0.02 |
| 300 | 0.017 | −0.013 | −0.003 | −0.016 | −0.014 | 0.006 | 0.02 | 0.02 | 0.02 |
| 260 | 0.019 | −0.014 | −0.004 | −0.020 | −0.020 | 0.006 | 0.02 | 0.02 | 0.02 |
| 225 | 0.023 | −0.016 | −0.004 | −0.023 | −0.023 | 0.006 | 0.02 | 0.02 | 0.02 |
| 195 | 0.025 | −0.018 | −0.005 | −0.028 | −0.025 | 0.006 | 0.02 | 0.02 | 0.02 |
| 170 | 0.028 | −0.018 | −0.005 | −0.035 | −0.031 | 0.007 | 0.02 | 0.02 | 0.02 |
| 145 | 0.033 | −0.022 | −0.005 | −0.045 | −0.041 | 0.007 | 0.02 | 0.02 | 0.02 |
| 125 | 0.038 | −0.023 | −0.005 | −0.057 | −0.053 | 0.009 | 0.02 | 0.02 | 0.02 |
| 105 | 0.049 | −0.029 | −0.009 | −0.085 | −0.082 | 0.020 | 0.03 | 0.03 | 0.03 |
| 90 | 0.072 | −0.044 | −0.028 | −0.165 | −0.166 | 0.126 | 0.13 | 0.13 | 0.13 |
| 75 | 0.108 | −0.042 | −0.030 | −0.228 | −0.232 | 0.217 | 0.24 | 0.23 | 0.23 |
| 62 | 0.148 | −0.018 | −0.005 | −0.249 | −0.255 | 0.254 | 0.30 | 0.28 | 0.29 |
| 50 | 0.187 | 0.014 | 0.026 | −0.252 | −0.258 | 0.272 | 0.34 | 0.31 | 0.36 |
| 40 | 0.209 | 0.045 | 0.058 | −0.255 | −0.262 | 0.281 | 0.38 | 0.31 | 0.41 |

The three sizes side by side, as 6×6×6 / 6×12×12 / 12×12×12 cells, with about 1742 / 228 / 69 kept sweeps at each temperature. A larger box whose energy stays above a smaller one's may have fallen out of equilibrium, and its entropy is then too high
| T (K) | Energy (meV/atom) | Heat capacity (k per shared site) | Strongest wave of K/Rb/Tl |
| --- | --- | --- | --- |
| 40000 | 1.28 / 1.28 / 1.28 | 0.00 / 0.00 / 0.00 | 0.03 / 0.01 / 0.01 |
| 16000 | 1.28 / 1.28 / 1.28 | 0.00 / 0.00 / 0.00 | 0.03 / 0.01 / 0.01 |
| 9000 | 1.27 / 1.27 / 1.27 | 0.00 / 0.00 / 0.00 | 0.03 / 0.01 / 0.01 |
| 6000 | 1.27 / 1.27 / 1.27 | 0.00 / 0.00 / 0.00 | 0.03 / 0.01 / 0.01 |
| 4000 | 1.27 / 1.27 / 1.27 | 0.00 / 0.00 / 0.00 | 0.03 / 0.01 / 0.01 |
| 3000 | 1.27 / 1.26 / 1.27 | 0.00 / 0.00 / 0.00 | 0.03 / 0.01 / 0.01 |
| 2400 | 1.26 / 1.26 / 1.26 | 0.00 / 0.00 / 0.00 | 0.03 / 0.01 / 0.01 |
| 2000 | 1.26 / 1.26 / 1.26 | 0.00 / 0.00 / 0.00 | 0.03 / 0.01 / 0.01 |
| 1700 | 1.26 / 1.26 / 1.26 | 0.00 / 0.00 / 0.00 | 0.03 / 0.01 / 0.01 |
| 1450 | 1.25 / 1.25 / 1.25 | 0.00 / 0.00 / 0.00 | 0.03 / 0.01 / 0.01 |
| 1200 | 1.25 / 1.25 / 1.25 | 0.00 / 0.00 / 0.00 | 0.03 / 0.01 / 0.01 |
| 1050 | 1.24 / 1.24 / 1.24 | 0.00 / 0.00 / 0.00 | 0.03 / 0.01 / 0.01 |
| 900 | 1.24 / 1.24 / 1.24 | 0.00 / 0.00 / 0.00 | 0.03 / 0.01 / 0.01 |
| 780 | 1.23 / 1.23 / 1.23 | 0.00 / 0.00 / 0.00 | 0.03 / 0.01 / 0.01 |
| 680 | 1.23 / 1.23 / 1.23 | 0.00 / 0.00 / 0.00 | 0.03 / 0.01 / 0.01 |
| 600 | 1.22 / 1.22 / 1.22 | 0.01 / 0.01 / 0.01 | 0.03 / 0.01 / 0.01 |
| 520 | 1.21 / 1.21 / 1.21 | 0.01 / 0.01 / 0.01 | 0.03 / 0.01 / 0.01 |
| 450 | 1.20 / 1.20 / 1.20 | 0.01 / 0.01 / 0.01 | 0.03 / 0.01 / 0.01 |
| 390 | 1.19 / 1.19 / 1.19 | 0.01 / 0.01 / 0.01 | 0.03 / 0.01 / 0.01 |
| 340 | 1.17 / 1.18 / 1.17 | 0.02 / 0.02 / 0.02 | 0.03 / 0.01 / 0.01 |
| 300 | 1.16 / 1.16 / 1.16 | 0.02 / 0.02 / 0.02 | 0.03 / 0.01 / 0.01 |
| 260 | 1.14 / 1.14 / 1.14 | 0.03 / 0.03 / 0.03 | 0.04 / 0.01 / 0.01 |
| 225 | 1.12 / 1.12 / 1.12 | 0.04 / 0.04 / 0.04 | 0.04 / 0.01 / 0.01 |
| 195 | 1.10 / 1.10 / 1.10 | 0.05 / 0.05 / 0.05 | 0.04 / 0.01 / 0.01 |
| 170 | 1.07 / 1.07 / 1.07 | 0.08 / 0.07 / 0.08 | 0.04 / 0.01 / 0.01 |
| 145 | 1.03 / 1.03 / 1.04 | 0.12 / 0.12 / 0.10 | 0.04 / 0.01 / 0.01 |
| 125 | 0.98 / 0.99 / 0.99 | 0.20 / 0.17 / 0.14 | 0.05 / 0.02 / 0.01 |
| 105 | 0.88 / 0.90 / 0.91 | 0.41 / 0.40 / 0.36 | 0.07 / 0.03 / 0.02 |
| 90 | 0.73 / 0.71 / 0.72 | 0.65 / 0.90 / 0.80 | 0.14 / 0.13 / 0.13 |
| 75 | 0.56 / 0.52 / 0.52 | 0.53 / 0.64 / 0.59 | 0.22 / 0.22 / 0.22 |
| 62 | 0.45 / 0.37 / 0.38 | 0.46 / 0.52 / 0.43 | 0.26 / 0.26 / 0.25 |
| 50 | 0.30 / 0.26 / 0.27 | 0.91 / 0.40 / 0.35 | 0.29 / 0.27 / 0.27 |
| 40 | 0.19 / 0.19 / 0.21 | 0.30 / 0.30 / 0.28 | 0.31 / 0.28 / 0.28 |
